# A search for the first reaction for F1-1: K5Mn5Se3Br9

Its self-consistent runs, the preliminary ones and those for corrections included. Energies and band edges depend on the cutoff and k-points, and different programs and functionals share no zero
| Program | Functional | Cutoff (eV) | Cell | Å³/atom | k-points | Energy (eV) | Pressure (GPa) | Largest force (eV/Å) |
| --- | --- | --- | --- | --- | --- | --- | --- | --- |
| VASP | r2scan+rvv10 (spin) | 500 | Mn2Se2 | 20.629 | 10 | −63.75210 |  | 0.0000 |
| VASP | r2scan+rvv10 (spin) | 600 | Mn2Se2 | 20.447 | 10 | −63.77496 | 0.106 | 0.0000 |
| VASP | r2scan+rvv10 (spin) | 600 | Mn2Se2 | 20.380 | 21 | −63.79123 | 0.049 | 0.0000 |
| VASP | r2scan+rvv10 (spin) | 500 | Mn2Se2 | 20.380 | 30 | −64.11604 |  | 0.0000 |
| VASP | r2scan+rvv10 (spin) | 500 | Mn2Se2 | 20.380 | 30 | −63.77420 |  | 0.0000 |
| VASP | r2scan+rvv10 (spin) | 500 | Mn4Se4 | 20.380 | 55 | −127.95831 |  | 0.1312 |
| VASP | r2scan+rvv10 (spin) | 500 | Mn2Se2 | 20.380 | 50 | −63.77417 |  | 0.0000 |
| VASP | r2scan+rvv10 (spin) | 500 | Mn4Se4 | 20.380 | 39 | −127.89811 |  | 0.0191 |
| VASP | r2scan+rvv10 (spin) | 500 | Mn4Se4 | 20.380 | 39 | −128.01638 |  | 0.0714 |
| VASP | r2scan+rvv10 (spin) | 600 | Mn2Se2 | 19.524 | 8 | −64.12180 | 0.080 | 0.0000 |
| VASP | r2scan+rvv10 (spin) | 600 | Mn2Se2 | 19.524 | 30 | −64.17398 | −0.031 | 0.0000 |
| VASP | r2scan+rvv10 (spin) | 500 | K4Mn4Br12 | 28.958 | 5 | −284.58153 |  | 0.0413 |
| VASP | r2scan+rvv10 (spin) | 600 | K4Mn4Br12 | 27.888 | 4 | −284.69093 | 0.003 | 0.0023 |
| VASP | r2scan+rvv10 (spin) | 500 | K4Mn4Br12 | 27.888 | 5 | −284.64374 |  | 0.0125 |
| VASP | r2scan+rvv10 (spin) | 500 | K4Mn4Br12 | 27.888 | 5 | −284.64651 |  | 0.0053 |
| VASP | r2scan+rvv10 (spin) | 500 | K4Mn4Br12 | 27.888 | 5 | −284.65031 |  | 0.0062 |
| VASP | r2scan+rvv10 (spin) | 600 | K4Mn4Br12 | 27.888 | 16 | −284.70297 | 0.014 | 0.0050 |
| VASP | r2scan+rvv10 (spin) | 500 | K8Mn2Br12 | 32.987 | 4 | −293.40347 |  | 0.0446 |
| VASP | r2scan+rvv10 (spin) | 600 | K8Mn2Br12 | 31.627 | 2 | −293.50668 | −0.000 | 0.0014 |
| VASP | r2scan+rvv10 (spin) | 500 | K8Mn2Br12 | 31.627 | 4 | −293.47887 |  | 0.0069 |
| VASP | r2scan+rvv10 (spin) | 500 | K8Mn2Br12 | 31.627 | 4 | −293.47726 |  | 0.0062 |
| VASP | r2scan+rvv10 (spin) | 600 | K8Mn2Br12 | 31.627 | 8 | −293.51978 | 0.015 | 0.0048 |
| VASP | r2scan+rvv10 (spin) | 500 | Mn6O8 | 11.164 | 8 | −171.78652 |  | 0.0314 |
| VASP | r2scan+rvv10 (spin) | 600 | Mn6O8 | 11.203 | 8 | −171.84262 | −0.046 | 0.0088 |
| VASP | r2scan+rvv10 (spin) | 600 | Mn6O8 | 11.203 | 21 | −171.84262 | −0.048 | 0.0092 |
| VASP | r2scan+rvv10 (spin) | 500 | Mn6O8 | 11.203 | 12 | −172.09120 |  | 0.2440 |
| VASP | r2scan+rvv10 (spin) | 500 | Mn6O8 | 11.203 | 12 | −171.78896 |  | 0.0216 |
| VASP | r2scan+rvv10 (spin) | 500 | Mn6O8 | 11.203 | 12 | −172.17909 |  | 0.1270 |
| VASP | r2scan+rvv10 (spin) | 500 | Mn6O8 | 11.203 | 18 | −172.27445 |  | 0.2002 |
| VASP | r2scan+rvv10 (spin) | 600 | Mn6O8 | 11.007 | 8 | −172.36960 | 0.028 | 0.0120 |
| VASP | r2scan+rvv10 (spin) | 500 | Mn1Se2 | 23.133 | 12 | −46.33498 |  | 0.1024 |
| VASP | r2scan+rvv10 (spin) | 600 | Mn1Se2 | 21.075 | 24 | −46.42053 | 0.019 | 0.0090 |
| VASP | r2scan+rvv10 (spin) | 600 | Mn1Se2 | 21.016 | 24 | −46.42048 | 0.023 | 0.0014 |
| VASP | r2scan+rvv10 (spin) | 500 | Mn2Se4 | 21.016 | 86 | −92.72500 |  | 0.0468 |
| VASP | r2scan+rvv10 (spin) | 500 | Mn1Se2 | 21.016 | 69 | −46.42783 |  | 0.0381 |
| VASP | r2scan+rvv10 (spin) | 500 | Mn1Se2 | 21.016 | 56 | −46.43066 |  | 0.0241 |
| VASP | r2scan+rvv10 (spin) | 500 | Mn2Se4 | 21.016 | 27 | −92.81028 |  | 0.0785 |
| VASP | r2scan+rvv10 (spin) | 500 | Mn1Se2 | 21.016 | 54 | −46.43150 |  | 0.0243 |
| VASP | r2scan+rvv10 (spin) | 500 | Mn2Se4 | 21.016 | 92 | −92.70565 |  | 0.0326 |
| VASP | r2scan+rvv10 (spin) | 600 | Mn1Se2 | 21.016 | 238 | −46.43953 | 0.047 | 0.0214 |
| VASP | r2scan+rvv10 (spin) | 500 | Mn1Se2 | 23.133 | 44 | −46.38756 |  | 0.0525 |
| VASP | r2scan+rvv10 (spin) | 500 | Mn2Se4 | 23.133 | 78 | −92.66646 |  | 0.1412 |
| VASP | r2scan+rvv10 (spin) | 500 | Mn1Se2 | 23.133 | 58 | −46.38562 |  | 0.0495 |
| VASP | r2scan+rvv10 (spin) | 500 | Mn16O24 | 10.415 | 4 | −453.12808 |  | 4.1524 |
| VASP | r2scan+rvv10 (spin) | 600 | Mn16O24 | 10.373 | 4 | −480.54114 | −0.032 | 0.0268 |
| VASP | r2scan+rvv10 (spin) | 500 | Mn16O24 | 10.373 | 7 | −478.94464 |  | 0.3847 |
| VASP | r2scan+rvv10 (spin) | 500 | Mn16O24 | 10.373 | 7 | −480.37011 |  | 0.0348 |
| VASP | r2scan+rvv10 (spin) | 500 | Mn16O24 | 10.373 | 14 | −479.34911 |  | 0.3767 |
| VASP | r2scan+rvv10 (spin) | 600 | Mn16O24 | 10.337 | 10 | −479.95963 | 0.014 | 0.0156 |
| VASP | r2scan+rvv10 (spin) | 600 | Mn16O24 | 10.373 | 11 | −480.52869 | −0.057 | 0.0256 |
| VASP | r2scan+rvv10 (spin) | 600 | Mn16O24 | 10.337 | 21 | −479.95970 | 0.007 | 0.0154 |
| VASP | r2scan+rvv10 (spin) | 500 | Mn4Se6 | 21.453 | 10 | −156.95979 |  | 0.1268 |
| VASP | r2scan+rvv10 (spin) | 600 | Mn4Se6 | 21.153 | 14 | −157.01554 | −0.003 | 0.0094 |
| VASP | r2scan+rvv10 (spin) | 500 | Mn4Se6 | 21.153 | 39 | −156.44076 |  | 0.1935 |
| VASP | r2scan+rvv10 (spin) | 500 | Mn4Se6 | 21.153 | 39 | −156.96155 |  | 0.0684 |
| VASP | r2scan+rvv10 (spin) | 500 | Mn4Se6 | 21.153 | 39 | −156.41282 |  | 0.2454 |
| VASP | r2scan+rvv10 (spin) | 500 | Mn4Se6 | 21.153 | 39 | −156.69092 |  | 0.1650 |
| VASP | r2scan+rvv10 (spin) | 500 | Mn8Se12 | 21.153 | 24 | −312.86468 |  | 0.2723 |
| VASP | r2scan+rvv10 (spin) | 500 | Mn4Se6 | 21.153 | 39 | −156.96269 |  | 0.0984 |
| VASP | r2scan+rvv10 (spin) | 500 | Mn8Se12 | 21.153 | 24 | −312.64846 |  | 0.2236 |
| VASP | r2scan+rvv10 (spin) | 500 | Mn8Se12 | 21.153 | 38 | −313.30555 |  | 0.3150 |
| VASP | r2scan+rvv10 (spin) | 500 | Mn4Se6 | 21.153 | 47 | −156.95218 |  | 0.0963 |
| VASP | r2scan+rvv10 (spin) | 600 | Mn4Se6 | 21.153 | 77 | −157.00105 | 0.082 | 0.0869 |
